# Powder patterns and thermal motion: Rb9Ca5Sn4H27, polymorph S7

DFT here is VASP in r²SCAN+rVV10.

The nominal charges in Rb9Ca5Sn4H27 are Rb +1, Ca +2, Sn +2 and H -1.

Conventional cell of polymorph S7 at 300 K, from DFT's static cell and the learned potential's expansion by zero-point and thermal motion together
| Space group | a (Å) | b | c | α (°) | β | γ |
| --- | --- | --- | --- | --- | --- | --- |
| P1 | 6.038 | 9.370 | 18.206 | 78.6 | 91.6 | 71.2 |

Its highest X-ray peaks from 2θ = 3.1° to 70°, simulated for a wavelength of 1.5406 Å and lines 0.12° wide, each given by the reflection that adds the most at its top, and how far the learned potential's own cell would shift that
| h k l | d (Å) | 2θ (°) | Peak's height (highest = 100) | Shift in 2θ (°) |
| --- | --- | --- | --- | --- |
| 0 0 1 | 17.762 | 4.97 | 71 | 0.02 |
| 1 2 3 | 3.664 | 24.27 | 24 | 0.06 |
| 1 1 −4 | 3.432 | 25.94 | 39 | 0.09 |
| 1 0 4 | 3.344 | 26.63 | 50 | 0.12 |
| 1 0 −5 | 3.156 | 28.26 | 29 | 0.10 |
| 2 1 0 | 3.018 | 29.58 | 100 | 0.05 |

Mean square displacements in S7 at 300 K, in the learned potential (Å²)
| H | Ca | Rb | Sn |
| --- | --- | --- | --- |
| 0.0758 | 0.0181 | 0.0377 | 0.0324 |

Limits and warnings
Texture, absorption, anomalous scattering and diffuse scattering are left out.
In S7 87% of the rms force at 100 K isn't harmonic, so its values at that temperature and above are rough.
No separate long-range electric term is added to the phonons, so the splitting of longitudinal from transverse optical modes is missing at Γ and rough near it.
Ordinary hydrogen gives neutrons a large incoherent background, and the deuteride's strengths would differ.
